# A comparison of methods: NaB4SbF16 (part 2 of 2)

The nominal charges in NaB4SbF16 are Na +1, B +3, Sb +3 and F -1.

VASP's OUTCAR for polymorph S870, relaxed in r2SCAN+D3(BJ)
  FREE ENERGIE OF THE ION-ELECTRON SYSTEM (eV)
  ---------------------------------------------------
  free  energy   TOTEN  =      -173.63632857 eV
  energy  without entropy=     -173.63632857  energy(sigma->0) =     -173.63632857
 Edisp (eV)   -0.75673
  in kB      -3.13724    -3.04139    -2.93263    -0.06228    -0.06972     0.01379
  external pressure =       -3.04 kB  Pullay stress =        0.00 kB
 VOLUME and BASIS-vectors are now :
 -----------------------------------------------------------------------------
  energy-cutoff  :      600.00
  volume of cell :      294.05
      direct lattice vectors                 reciprocal lattice vectors
     4.435651205  0.005159182 -0.008519335     0.225482626 -0.028498688  0.001789997
     0.569112341  4.502360505 -0.007584938    -0.000289977  0.222114624 -0.016469011
     0.021101270  1.091798451 14.724520243     0.000130311  0.000097928  0.067906480
  length of vectors
     4.435662387  4.538193088 14.764957349     0.227283510  0.222724536  0.067906675

VASP's OUTCAR for polymorph S870, relaxed in r2SCAN+D4
  FREE ENERGIE OF THE ION-ELECTRON SYSTEM (eV)
  ---------------------------------------------------
  free  energy   TOTEN  =      -173.62795895 eV
  energy  without entropy=     -173.62795895  energy(sigma->0) =     -173.62795895
  Edisp (eV):   -0.74662
  in kB      -3.09822    -3.01720    -2.98116    -0.10974    -0.02928     0.00586
  external pressure =       -3.03 kB  Pullay stress =        0.00 kB
 VOLUME and BASIS-vectors are now :
 -----------------------------------------------------------------------------
  energy-cutoff  :      600.00
  volume of cell :      294.73
      direct lattice vectors                 reciprocal lattice vectors
     4.441747187 -0.000735505 -0.008542489     0.225135427 -0.028139336  0.001796563
     0.563925723  4.511371210 -0.007051275     0.000004937  0.221635665 -0.016515741
     0.019617092  1.095891969 14.706505708     0.000130776  0.000089922  0.067990243
  length of vectors
     4.441755463  4.546485690 14.747293792     0.226894272  0.222250169  0.067990428

VASP's OUTCAR for polymorph S15, relaxed in r2SCAN+D3(BJ)
  FREE ENERGIE OF THE ION-ELECTRON SYSTEM (eV)
  ---------------------------------------------------
  free  energy   TOTEN  =      -347.61544341 eV
  energy  without entropy=     -347.61544341  energy(sigma->0) =     -347.61544341
 Edisp (eV)   -1.57523
  in kB      -4.35967    -4.08984    -4.27491    -0.02458    -0.04603    -0.14946
  external pressure =       -4.24 kB  Pullay stress =        0.00 kB
 VOLUME and BASIS-vectors are now :
 -----------------------------------------------------------------------------
  energy-cutoff  :      600.00
  volume of cell :      552.84
      direct lattice vectors                 reciprocal lattice vectors
     6.520411367  0.001842042 -0.000587435     0.153362031 -0.005917830 -0.046591881
     0.331270016  8.625779150 -0.005186579    -0.000035879  0.115912024 -0.034774861
     3.099437710  2.949320655  9.827516512     0.000009148  0.000060820  0.101733970
  length of vectors
     6.520411653  8.632139519 10.718446120     0.160392446  0.121016072  0.101733988

VASP's OUTCAR for polymorph S15, relaxed in r2SCAN+D4
  FREE ENERGIE OF THE ION-ELECTRON SYSTEM (eV)
  ---------------------------------------------------
  free  energy   TOTEN  =      -347.55330160 eV
  energy  without entropy=     -347.55330160  energy(sigma->0) =     -347.55330160
  Edisp (eV):   -1.50945
  in kB      -4.43745    -4.10057    -4.34219    -0.04049    -0.02990    -0.18321
  external pressure =       -4.29 kB  Pullay stress =        0.00 kB
 VOLUME and BASIS-vectors are now :
 -----------------------------------------------------------------------------
  energy-cutoff  :      600.00
  volume of cell :      554.31
      direct lattice vectors                 reciprocal lattice vectors
     6.523775342  0.001864704 -0.000437709     0.153284043 -0.005918727 -0.046553645
     0.331469457  8.636224089 -0.006583310    -0.000035419  0.115766234 -0.034724139
     3.101272333  2.951300347  9.836128089     0.000006797  0.000077219  0.101640708
  length of vectors
     6.523775623  8.642585368 10.727417192     0.160306803  0.120861855  0.101640738

VASP's OUTCAR for polymorph S15, relaxed in r2SCAN+rVV10
  FREE ENERGIE OF THE ION-ELECTRON SYSTEM (eV)
  ---------------------------------------------------
  free  energy   TOTEN  =      -335.90634008 eV
  energy  without entropy=     -335.90634008  energy(sigma->0) =     -335.90634008
  in kB      -4.09171    -4.14974    -4.02524    -0.02944    -0.07069     0.12691
  external pressure =       -4.09 kB  Pullay stress =        0.00 kB
 VOLUME and BASIS-vectors are now :
 -----------------------------------------------------------------------------
  energy-cutoff  :      600.00
  volume of cell :      540.95
      direct lattice vectors                 reciprocal lattice vectors
     6.490881845  0.006097993 -0.004287868     0.154036684 -0.005803307 -0.046987036
     0.319341022  8.531115163 -0.006777422    -0.000133321  0.117195036 -0.035149750
     3.089156323  2.932272247  9.764959849     0.000067546  0.000078792  0.102361947
  length of vectors
     6.490886125  8.537092629 10.653428939     0.161148254  0.122352766  0.102361999

VASP's OUTCAR for polymorph S1099, relaxed in r2SCAN+D3(BJ)
  FREE ENERGIE OF THE ION-ELECTRON SYSTEM (eV)
  ---------------------------------------------------
  free  energy   TOTEN  =      -173.58654673 eV
  energy  without entropy=     -173.58654673  energy(sigma->0) =     -173.58654673
 Edisp (eV)   -0.74375
  in kB      -2.85481    -2.60541    -3.46227    -0.00444    -0.00384    -0.07009
  external pressure =       -2.97 kB  Pullay stress =        0.00 kB
 VOLUME and BASIS-vectors are now :
 -----------------------------------------------------------------------------
  energy-cutoff  :      600.00
  volume of cell :      299.43
      direct lattice vectors                 reciprocal lattice vectors
     4.395108693  0.004246951 -0.000329998     0.227557576 -0.033833226 -0.010322813
     0.671253497  4.514650472  0.000351755    -0.000215524  0.221534646 -0.019403093
     0.881331353  1.322760756 15.092820210     0.000004980 -0.000005903  0.066256896
  length of vectors
     4.395110757  4.564279819 15.176286201     0.230290465  0.222382837  0.066256896

VASP's OUTCAR for polymorph S1099, relaxed in r2SCAN+D4
  FREE ENERGIE OF THE ION-ELECTRON SYSTEM (eV)
  ---------------------------------------------------
  free  energy   TOTEN  =      -173.57504989 eV
  energy  without entropy=     -173.57504989  energy(sigma->0) =     -173.57504989
  Edisp (eV):   -0.73168
  in kB      -2.96816    -2.74564    -3.41315    -0.03439     0.19836    -0.02525
  external pressure =       -3.04 kB  Pullay stress =        0.00 kB
 VOLUME and BASIS-vectors are now :
 -----------------------------------------------------------------------------
  energy-cutoff  :      600.00
  volume of cell :      299.78
      direct lattice vectors                 reciprocal lattice vectors
     4.400533575  0.000234287  0.000302659     0.227247671 -0.033603067 -0.010358773
     0.667959870  4.516916078  0.000974341    -0.000010450  0.221395728 -0.019442527
     0.883369613  1.324545510 15.082374790    -0.000004560 -0.000013628  0.066304020
  length of vectors
     4.400533592  4.566037910 15.166172621     0.229952113  0.222247791  0.066304022

VASP's OUTCAR for polymorph S1304, relaxed in r2SCAN+D3(BJ)
  FREE ENERGIE OF THE ION-ELECTRON SYSTEM (eV)
  ---------------------------------------------------
  free  energy   TOTEN  =      -173.58331090 eV
  energy  without entropy=     -173.58331090  energy(sigma->0) =     -173.58331090
 Edisp (eV)   -0.75514
  in kB      -3.20072    -3.13984    -3.20507     0.04440     0.03741     0.02133
  external pressure =       -3.18 kB  Pullay stress =        0.00 kB
 VOLUME and BASIS-vectors are now :
 -----------------------------------------------------------------------------
  energy-cutoff  :      600.00
  volume of cell :      294.96
      direct lattice vectors                 reciprocal lattice vectors
     4.360481208  0.001832819 -0.000875428     0.229340645 -0.030047364 -0.022274979
     0.597787377  4.563544093 -0.001146040    -0.000096208  0.219135410 -0.020423191
     1.620796207  1.382203277 14.823038869     0.000013537  0.000015168  0.067459655
  length of vectors
     4.360481681  4.602530364 14.975311267     0.232370717  0.220085083  0.067459658

VASP's OUTCAR for polymorph S1304, relaxed in r2SCAN+D4
  FREE ENERGIE OF THE ION-ELECTRON SYSTEM (eV)
  ---------------------------------------------------
  free  energy   TOTEN  =      -173.57272886 eV
  energy  without entropy=     -173.57272886  energy(sigma->0) =     -173.57272886
  Edisp (eV):   -0.74232
  in kB      -3.15828    -3.04566    -3.20445     0.00881     0.05905     0.02395
  external pressure =       -3.14 kB  Pullay stress =        0.00 kB
 VOLUME and BASIS-vectors are now :
 -----------------------------------------------------------------------------
  energy-cutoff  :      600.00
  volume of cell :      295.70
      direct lattice vectors                 reciprocal lattice vectors
     4.370023919 -0.005709091  0.001208651     0.228799237 -0.029594909 -0.022419381
     0.591212274  4.571277289 -0.000785883     0.000291394  0.218716035 -0.020460073
     1.628991662  1.382298895 14.799830776    -0.000018670  0.000014031  0.067569085
  length of vectors
     4.370027815  4.609350131 14.953238949     0.231792101  0.219671126  0.067569089

VASP's OUTCAR for BF3, relaxed in r2SCAN+D3(BJ)
  FREE ENERGIE OF THE ION-ELECTRON SYSTEM (eV)
  ---------------------------------------------------
  free  energy   TOTEN  =      -229.72502755 eV
  energy  without entropy=     -229.72502755  energy(sigma->0) =     -229.72502755
 Edisp (eV)   -0.79305
  in kB      -4.17911    -4.41389    -5.02120     0.00000     0.00000     0.26573
  external pressure =       -4.54 kB  Pullay stress =        0.00 kB
 VOLUME and BASIS-vectors are now :
 -----------------------------------------------------------------------------
  energy-cutoff  :      600.00
  volume of cell :      420.46
      direct lattice vectors                 reciprocal lattice vectors
    -4.504287324  0.000000000  0.022170279    -0.222347683  0.000000000 -0.068463233
     2.096123090  0.000000000 -6.807567958    -0.000724122  0.000000000 -0.147118304
     0.000000000-13.732903350  0.000000000     0.000000000 -0.072817814  0.000000000
  length of vectors
     4.504341885  7.122970835 13.732903350     0.232649320  0.147120086  0.072817814

VASP's OUTCAR for BF3, relaxed in r2SCAN+D4
  FREE ENERGIE OF THE ION-ELECTRON SYSTEM (eV)
  ---------------------------------------------------
  free  energy   TOTEN  =      -229.88857325 eV
  energy  without entropy=     -229.88857325  energy(sigma->0) =     -229.88857325
  Edisp (eV):   -0.95942
  in kB      -4.17266    -3.88857    -4.59089     0.00000     0.00000    -0.05384
  external pressure =       -4.22 kB  Pullay stress =        0.00 kB
 VOLUME and BASIS-vectors are now :
 -----------------------------------------------------------------------------
  energy-cutoff  :      600.00
  volume of cell :      418.61
      direct lattice vectors                 reciprocal lattice vectors
    -4.500383079  0.000000000  0.017464476    -0.222468631  0.000000000 -0.068370878
     2.087255110  0.000000000 -6.791616593    -0.000572073  0.000000000 -0.147416163
     0.000000000-13.712025150  0.000000000     0.000000000 -0.072928688  0.000000000
  length of vectors
     4.500416966  7.105117159 13.712025150     0.232737768  0.147417273  0.072928688

VASP's OUTCAR for SbF3, relaxed in r2SCAN+D3(BJ)
  FREE ENERGIE OF THE ION-ELECTRON SYSTEM (eV)
  ---------------------------------------------------
  free  energy   TOTEN  =       -90.38253663 eV
  energy  without entropy=      -90.38253663  energy(sigma->0) =      -90.38253663
 Edisp (eV)   -0.49471
  in kB      -3.26071    -3.27789    -2.93838     0.00000     0.00000     0.00000
  external pressure =       -3.16 kB  Pullay stress =        0.00 kB
 VOLUME and BASIS-vectors are now :
 -----------------------------------------------------------------------------
  energy-cutoff  :      600.00
  volume of cell :      126.50
      direct lattice vectors                 reciprocal lattice vectors
     0.000000000  3.669227298  2.392336445     0.000000000  0.136268473  0.209000704
     0.000000000 -3.669227298  2.392336445     0.000000000 -0.136268473  0.209000704
     7.205617519  0.000000000  0.000000000     0.138780611  0.000000000  0.000000000
  length of vectors
     4.380240020  4.380240020  7.205617519     0.249500282  0.249500282  0.138780611

VASP's OUTCAR for SbF3, relaxed in r2SCAN+D4
  FREE ENERGIE OF THE ION-ELECTRON SYSTEM (eV)
  ---------------------------------------------------
  free  energy   TOTEN  =       -90.35194903 eV
  energy  without entropy=      -90.35194903  energy(sigma->0) =      -90.35194903
  Edisp (eV):   -0.46250
  in kB      -3.46234    -3.47961    -3.12788     0.00000     0.00000     0.00000
  external pressure =       -3.36 kB  Pullay stress =        0.00 kB
 VOLUME and BASIS-vectors are now :
 -----------------------------------------------------------------------------
  energy-cutoff  :      600.00
  volume of cell :      126.93
      direct lattice vectors                 reciprocal lattice vectors
     0.000000000  3.673270136  2.396383815    -0.000000000  0.136118494  0.208647712
     0.000000000 -3.673270136  2.396383815     0.000000000 -0.136118494  0.208647712
     7.209586454  0.000000000  0.000000000     0.138704211  0.000000000 -0.000000000
  length of vectors
     4.385837307  4.385837307  7.209586454     0.249122685  0.249122685  0.138704211

VASP's OUTCAR for NaBF4, relaxed in r2SCAN+D3(BJ)
  FREE ENERGIE OF THE ION-ELECTRON SYSTEM (eV)
  ---------------------------------------------------
  free  energy   TOTEN  =       -85.17624395 eV
  energy  without entropy=      -85.17624395  energy(sigma->0) =      -85.17624395
 Edisp (eV)   -0.50942
  in kB      -2.36638    -2.35571    -2.34630     0.00000    -0.00000     0.00000
  external pressure =       -2.36 kB  Pullay stress =        0.00 kB
 VOLUME and BASIS-vectors are now :
 -----------------------------------------------------------------------------
  energy-cutoff  :      600.00
  volume of cell :      135.22
      direct lattice vectors                 reciprocal lattice vectors
     3.353476843 -3.007235437  0.000000000     0.149098987 -0.166265665  0.000000000
     3.353476843  3.007235437  0.000000000     0.149098987  0.166265665 -0.000000000
     0.000000000  0.000000000  6.704447550    -0.000000000  0.000000000  0.149154720
  length of vectors
     4.504361432  4.504361432  6.704447550     0.223326620  0.223326620  0.149154720

VASP's OUTCAR for NaBF4, relaxed in r2SCAN+D4
  FREE ENERGIE OF THE ION-ELECTRON SYSTEM (eV)
  ---------------------------------------------------
  free  energy   TOTEN  =       -85.02665385 eV
  energy  without entropy=      -85.02665385  energy(sigma->0) =      -85.02665385
  Edisp (eV):   -0.35685
  in kB      -2.39757    -2.23333    -2.35164     0.00000    -0.00000     0.00000
  external pressure =       -2.33 kB  Pullay stress =        0.00 kB
 VOLUME and BASIS-vectors are now :
 -----------------------------------------------------------------------------
  energy-cutoff  :      600.00
  volume of cell :      136.15
      direct lattice vectors                 reciprocal lattice vectors
     3.359754583 -3.017714984  0.000000000     0.148820394 -0.165688278  0.000000000
     3.359754583  3.017714984  0.000000000     0.148820394  0.165688278 -0.000000000
     0.000000000  0.000000000  6.714335026    -0.000000000  0.000000000  0.148935076
  length of vectors
     4.516033058  4.516033058  6.714335026     0.222710833  0.222710833  0.148935076

VASP's OUTCAR for BF3 gas, relaxed in r2SCAN+D3(BJ)
  FREE ENERGIE OF THE ION-ELECTRON SYSTEM (eV)
  ---------------------------------------------------
  free  energy   TOTEN  =       -28.39632166 eV
  energy  without entropy=      -28.39632166  energy(sigma->0) =      -28.39632166
 Edisp (eV)   -0.00782
  in kB      -0.04604    -0.05271    -0.05584     0.00271    -0.00261     0.00033
  external pressure =       -0.05 kB  Pullay stress =        0.00 kB
 VOLUME and BASIS-vectors are now :
 -----------------------------------------------------------------------------
  energy-cutoff  :      600.00
  volume of cell :     2217.96
      direct lattice vectors                 reciprocal lattice vectors
    12.957530000  0.000000000 -0.000000000     0.077175202 -0.000000000 -0.000000000
     0.000000000 12.998840000 -0.000000000    -0.000000000  0.076929941 -0.000000000
     0.000000000  0.000000000 13.168240000     0.000000000 -0.000000000  0.075940293
  length of vectors
    12.957530000 12.998840000 13.168240000     0.077175202  0.076929941  0.075940293

VASP's OUTCAR for BF3 gas, relaxed in r2SCAN+D4
  FREE ENERGIE OF THE ION-ELECTRON SYSTEM (eV)
  ---------------------------------------------------
  free  energy   TOTEN  =       -28.39790282 eV
  energy  without entropy=      -28.39790282  energy(sigma->0) =      -28.39790282
  Edisp (eV):   -0.00940
  in kB      -0.04604    -0.05275    -0.05590     0.00270    -0.00260     0.00033
  external pressure =       -0.05 kB  Pullay stress =        0.00 kB
 VOLUME and BASIS-vectors are now :
 -----------------------------------------------------------------------------
  energy-cutoff  :      600.00
  volume of cell :     2217.96
      direct lattice vectors                 reciprocal lattice vectors
    12.957530000  0.000000000 -0.000000000     0.077175202 -0.000000000 -0.000000000
     0.000000000 12.998840000 -0.000000000    -0.000000000  0.076929941 -0.000000000
     0.000000000  0.000000000 13.168240000     0.000000000 -0.000000000  0.075940293
  length of vectors
    12.957530000 12.998840000 13.168240000     0.077175202  0.076929941  0.075940293

VASP's OUTCAR for BF3 gas, relaxed in r2SCAN+rVV10
  FREE ENERGIE OF THE ION-ELECTRON SYSTEM (eV)
  ---------------------------------------------------
  free  energy   TOTEN  =       -27.3694758986 eV
  energy  without entropy=      -27.3694758986  energy(sigma->0) =      -27.36947590
  in kB       -0.0497014     -0.0595463     -0.0710100      0.0074633     -0.0054394     -0.0009551
  external PRESSURE =      -0.0600859 kB  Pullay stress =       0.0000000 kB
 VOLUME and BASIS-vectors are now :
 -----------------------------------------------------------------------------
  energy-cutoff  :      600.00
  volume of cell :     2217.96
      direct lattice vectors                 reciprocal lattice vectors
    12.957530000  0.000000000  0.000000000     0.077175202 -0.000000000 -0.000000000
     0.000000000 12.998840000 -0.000000000     0.000000000  0.076929941  0.000000000
     0.000000000 -0.000000000 13.168240000     0.000000000  0.000000000  0.075940293
  length of vectors
    12.957530000 12.998840000 13.168240000     0.077175202  0.076929941  0.075940293

VASP's OUTCAR for SbF3 gas, relaxed in r2SCAN+D3(BJ)
  FREE ENERGIE OF THE ION-ELECTRON SYSTEM (eV)
  ---------------------------------------------------
  free  energy   TOTEN  =       -44.03436927 eV
  energy  without entropy=      -44.03436927  energy(sigma->0) =      -44.03436927
 Edisp (eV)   -0.01392
  in kB      -0.07842    -0.03530    -0.06570    -0.00322    -0.00646    -0.00861
  external pressure =       -0.06 kB  Pullay stress =        0.00 kB
 VOLUME and BASIS-vectors are now :
 -----------------------------------------------------------------------------
  energy-cutoff  :      600.00
  volume of cell :     2420.66
      direct lattice vectors                 reciprocal lattice vectors
    12.959080000  0.000000000  0.000000000     0.077165972 -0.000000000 -0.000000000
     0.000000000 13.193980000  0.000000000     0.000000000  0.075792142 -0.000000000
     0.000000000  0.000000000 14.157410000     0.000000000 -0.000000000  0.070634389
  length of vectors
    12.959080000 13.193980000 14.157410000     0.077165972  0.075792142  0.070634389

VASP's OUTCAR for SbF3 gas, relaxed in r2SCAN+D4
  FREE ENERGIE OF THE ION-ELECTRON SYSTEM (eV)
  ---------------------------------------------------
  free  energy   TOTEN  =       -44.03613064 eV
  energy  without entropy=      -44.03613064  energy(sigma->0) =      -44.03613064
  Edisp (eV):   -0.01569
  in kB      -0.07487    -0.03156    -0.06235    -0.00364    -0.00643    -0.00872
  external pressure =       -0.06 kB  Pullay stress =        0.00 kB
 VOLUME and BASIS-vectors are now :
 -----------------------------------------------------------------------------
  energy-cutoff  :      600.00
  volume of cell :     2420.66
      direct lattice vectors                 reciprocal lattice vectors
    12.959080000  0.000000000  0.000000000     0.077165972 -0.000000000 -0.000000000
     0.000000000 13.193980000  0.000000000     0.000000000  0.075792142 -0.000000000
     0.000000000  0.000000000 14.157410000     0.000000000 -0.000000000  0.070634389
  length of vectors
    12.959080000 13.193980000 14.157410000     0.077165972  0.075792142  0.070634389

VASP's OUTCAR for SbF3 gas, relaxed in r2SCAN+rVV10
  FREE ENERGIE OF THE ION-ELECTRON SYSTEM (eV)
  ---------------------------------------------------
  free  energy   TOTEN  =       -42.5173520430 eV
  energy  without entropy=      -42.5173520430  energy(sigma->0) =      -42.51735204
  in kB       -0.0678029     -0.0502352     -0.0720666     -0.0050241     -0.0075542     -0.0083137
  external PRESSURE =      -0.0633683 kB  Pullay stress =       0.0000000 kB
 VOLUME and BASIS-vectors are now :
 -----------------------------------------------------------------------------
  energy-cutoff  :      600.00
  volume of cell :     2420.66
      direct lattice vectors                 reciprocal lattice vectors
    12.959080000  0.000000000  0.000000000     0.077165972 -0.000000000 -0.000000000
     0.000000000 13.193980000  0.000000000     0.000000000  0.075792142 -0.000000000
     0.000000000  0.000000000 14.157410000     0.000000000 -0.000000000  0.070634389
  length of vectors
    12.959080000 13.193980000 14.157410000     0.077165972  0.075792142  0.070634389

VASP's OUTCAR for NaF, relaxed in r2SCAN+D3(BJ)
  FREE ENERGIE OF THE ION-ELECTRON SYSTEM (eV)
  ---------------------------------------------------
  free  energy   TOTEN  =       -12.77822635 eV
  energy  without entropy=      -12.77822635  energy(sigma->0) =      -12.77822635
 Edisp (eV)   -0.17552
  in kB      -1.24464    -1.24464    -1.24464     0.00000     0.00000     0.00000
  external pressure =       -1.24 kB  Pullay stress =        0.00 kB
 VOLUME and BASIS-vectors are now :
 -----------------------------------------------------------------------------
  energy-cutoff  :      600.00
  volume of cell :       23.48
      direct lattice vectors                 reciprocal lattice vectors
     0.000000000  2.272852714  2.272852714    -0.219987858  0.219987858  0.219987858
     2.272852714 -0.000000000  2.272852714     0.219987858 -0.219987858  0.219987858
     2.272852714  2.272852714 -0.000000000     0.219987858  0.219987858 -0.219987858
  length of vectors
     3.214299134  3.214299134  3.214299134     0.381030147  0.381030147  0.381030147

VASP's OUTCAR for NaF, relaxed in r2SCAN+D4
  FREE ENERGIE OF THE ION-ELECTRON SYSTEM (eV)
  ---------------------------------------------------
  free  energy   TOTEN  =       -12.64877884 eV
  energy  without entropy=      -12.64877884  energy(sigma->0) =      -12.64877884
  Edisp (eV):   -0.04423
  in kB      -1.74707    -1.74707    -1.74707    -0.00000     0.00000     0.00000
  external pressure =       -1.75 kB  Pullay stress =        0.00 kB
 VOLUME and BASIS-vectors are now :
 -----------------------------------------------------------------------------
  energy-cutoff  :      600.00
  volume of cell :       23.86
      direct lattice vectors                 reciprocal lattice vectors
    -0.000000000  2.285078107  2.285078107    -0.218810901  0.218810901  0.218810901
     2.285078107 -0.000000000  2.285078107     0.218810901 -0.218810901  0.218810901
     2.285078107  2.285078107 -0.000000000     0.218810901  0.218810901 -0.218810901
  length of vectors
     3.231588450  3.231588450  3.231588450     0.378991598  0.378991598  0.378991598

VASP's OUTCAR for NaF, relaxed in r2SCAN+rVV10
  FREE ENERGIE OF THE ION-ELECTRON SYSTEM (eV)
  ---------------------------------------------------
  free  energy   TOTEN  =       -12.0906951253 eV
  energy  without entropy=      -12.0906951253  energy(sigma->0) =      -12.09069513
  in kB       -0.9357392     -0.9357392     -0.9357392     -0.0000000     -0.0000000      0.0000000
  external PRESSURE =      -0.9357392 kB  Pullay stress =       0.0000000 kB
 VOLUME and BASIS-vectors are now :
 -----------------------------------------------------------------------------
  energy-cutoff  :      600.00
  volume of cell :       23.58
      direct lattice vectors                 reciprocal lattice vectors
     0.000000000  2.276143867  2.276143867    -0.219669770  0.219669770  0.219669770
     2.276143867  0.000000000  2.276143867     0.219669770 -0.219669770  0.219669770
     2.276143867  2.276143867  0.000000000     0.219669770  0.219669770 -0.219669770
  length of vectors
     3.218953526  3.218953526  3.218953526     0.380479203  0.380479203  0.380479203
